# Excerpts of the magnetic runs: Sc2Ti3Si3H30

These runs are our DFT code's, and start from VASP's structure. Unless another functional is named they are based on r²SCAN, with a Hubbard U where the polymorph has one.

The nominal charges in Sc2Ti3Si3H30 are Sc +3, Ti +4, Si +4 and H -1.

Starting structure, polymorph F1 (state F1-1), as r²SCAN+rVV10 relaxed it
atoms  volume (Å³ an atom)
38     9.964

The state that goes on, after relaxation of the cell and atoms in r²SCAN+D4, polymorph F1
state    atoms  volume (Å³ an atom)  space group  E (eV)        gap (eV)  moments (μB)
start 1  38     10.08                P1           -14198.53673  0.0       Ti -0.34,-0.42,+0.42

The primitive cell to which the supercells and wavevectors below refer, and its spins, polymorph F1
a =   4.5717   0.0084   0.0008  (Å; length 4.572)
b =   2.2874   4.9797  -0.0043  (Å; length 5.480)
c =   2.1544  -0.3826  16.8408  (Å; length 16.982)
element  fractional position   moment (μB)
Ti       0.8867 0.7490 0.6034  -0.34
Ti       0.0849 0.5189 0.4267  -0.42
Ti       0.3631 0.9167 0.4797  +0.42


The order that is called the lowest from here on, polymorph F1
duuudd in 100/011/002
It lies 28.197 meV a primitive cell above uud in 100/010/001, and is taken because a parallel start turned some spins over, so that the fit below places its supercell's energies.





No Monte Carlo for polymorph F1, as the fit doesn't determine the couplings: it misses an order that is left out by over two fifths of the rms energy
range of the orders' energies, a spin, over k_B (K): 342

The lowest order after its own relaxation in r²SCAN+D4, polymorph F1. A supercell has its own k-mesh, so this energy doesn't compare with the primitive cell's
state         atoms  volume (Å³ an atom)  space group  E (eV)        gap (eV)  moments (μB)
lowest order  76     10.125               P1           -28397.18028  0.206     Ti -0.34,+0.50,+0.44,+0.34,-0.50,-0.44



Our DFT code, the lowest of the runs with spin–orbit coupling, polymorph F1. Fully relativistic potentials give this energy a zero of its own
Magnetization: |M| = 0.0000 μB,  M = (+0.0000, -0.0000, -0.0000) μB
E sigma→0 (E₀):  -28385.704149 eV



The lowest order's own cell after that relaxation, and its moments over 0.3 μB, polymorph F1
a =  -4.5921  -0.0008  -0.0020  (Å; length 4.592)
b =  -0.0135   9.9932   0.0025  (Å; length 9.993)
c =   0.1337  -4.6285 -16.7513  (Å; length 17.379)
element  fractional position   moment (μB)
Ti       0.9363 0.5747 0.3968  -0.46
Ti       0.9409 0.5440 0.5736  +0.61
Ti       0.4394 0.7219 0.5200  +0.58
Ti       0.4363 0.0747 0.3968  +0.46
Ti       0.4409 0.0440 0.5736  -0.61
Ti       0.9394 0.2219 0.5200  -0.58

Starting structure, polymorph F2 (state F2-1), as r²SCAN+rVV10 relaxed it
atoms  volume (Å³ an atom)
38     10.131

The state that goes on, after relaxation of the cell and atoms in r²SCAN+D4, polymorph F2
state    atoms  volume (Å³ an atom)  space group  E (eV)        gap (eV)  moments (μB)
start 1  38     10.202               P1           -14198.52493  0.0       Ti -0.34,-0.42,+0.42

The primitive cell to which the supercells and wavevectors below refer, and its spins, polymorph F2
a =   4.5711   0.0096  -0.0008  (Å; length 4.571)
b =   2.2944   4.9740   0.0014  (Å; length 5.478)
c =   1.9803  -0.2653  17.0671  (Å; length 17.184)
element  fractional position   moment (μB)
Ti       0.2121 0.2670 0.3987  -0.34
Ti       0.0256 0.4918 0.5731  -0.42
Ti       0.7429 0.0955 0.5207  +0.42



Heisenberg fit, E = −Σ J s·s′ over pairs of unit spins within 13.5 Å, polymorph F2: 12 orders, rms energy 22.681 meV, rms miss of an order that is left out 22.585 meV
pair   distance (Å)  pairs a cell  J (meV)         error (meV)
Ti–Ti  3.12–3.23     6             not determined
Ti–Ti  4.57–4.59     4             not determined
Ti–Ti  5.41–5.57     12            not determined
Ti–Ti  6.21–6.21     1             not determined
Ti–Ti  6.47–6.48     2             not determined
Ti–Ti  6.98–7.16     4             not determined
Ti–Ti  7.21–7.23     3             not determined
Ti–Ti  7.69–7.73     2             not determined
Ti–Ti  8.32–8.48     12            not determined
Ti–Ti  9.14–9.14     3             not determined
Ti–Ti  9.35–9.35     1             not determined
Ti–Ti  9.56–9.68     8             not determined
Ti–Ti  9.94–9.94     3             not determined
Ti–Ti  10.22–10.40   3             not determined
Ti–Ti  10.42–10.57   3             not determined
Ti–Ti  10.92–11.08   8             not determined
Ti–Ti  11.25–11.41   3             not determined
Ti–Ti  11.47–11.66   8             not determined
Ti–Ti  12.13–12.31   4             not determined
Ti–Ti  12.43–12.48   8             not determined
Ti–Ti  12.95–13.10   5             not determined
Ti–Ti  13.24–13.29   2             not determined
Ti–Ti  13.48–13.48   3             not determined




No Monte Carlo for polymorph F2, as the fit doesn't determine the couplings: it misses an order that is left out by over two fifths of the rms energy
range of the orders' energies, a spin, over k_B (K): 336

The lowest order after its own relaxation in r²SCAN+D4, polymorph F2
state         atoms  volume (Å³ an atom)  space group  E (eV)        gap (eV)  moments (μB)
lowest order  38     10.202               P1           -14198.52493  0.0       Ti +0.34,+0.42,-0.42


Our DFT code, the lowest of the runs with spin–orbit coupling, polymorph F2. Fully relativistic potentials give this energy a zero of its own
Magnetization: |M| = 0.4442 μB,  M = (+0.0003, +0.3146, +0.3135) μB
E sigma→0 (E₀):  -14192.784176 eV



Our DFT code, HSE06+D4, polymorph F2: the lowest order once more, with slower mixing, since none of the final hybrid runs ended in it, but for the one started with parallel spins. It is on the structure that r²SCAN+D4 relaxed, at 500 eV and on a 3×3×1 k-mesh
Starting structure, polymorph S27, as r²SCAN+rVV10 relaxed it
atoms  volume (Å³ an atom)
38     11.318

The state that goes on, after relaxation of the cell and atoms in r²SCAN+D4, polymorph S27
state    atoms  volume (Å³ an atom)  space group  E (eV)        gap (eV)  moments (μB)
start 1  38     11.37                P1           -14197.80198  0.0       Ti +0.14,-0.05,+0.28

The lowest order after its own relaxation in r²SCAN+D4, polymorph S27
state         atoms  volume (Å³ an atom)  space group  E (eV)        gap (eV)  moments (μB)
lowest order  38     11.37                P1           -14197.80198  0.0       Ti +0.14,-0.05,+0.28



Our DFT code, the lowest of the runs with spin–orbit coupling, polymorph S27. Fully relativistic potentials give this energy a zero of its own
Magnetization: |M| = 0.8333 μB,  M = (+0.8158, -0.1377, -0.0989) μB
E sigma→0 (E₀):  -14192.109137 eV

On the structure relaxed in HSE06+D4, polymorph S27 (38 atoms, P1, 11.066 Å³ an atom). The gaps are between the points of a coarse k-mesh, and so are upper limits
method and order        E (eV)        gap (eV)  net moment (μB)  moments (μB)
HSE06+D4, lowest order  -14164.74568  0.0       0.83             Ti +0.21,-0.16,+0.36
